# Tests for magnetic moments: K5Mn5Se3Br9

The nominal charges in K5Mn5Se3Br9 are K +1, Mn +2, Se -2 and Br -1.

Our DFT code, spin-polarised r²SCAN+U with U in eV of Mn 2.93, polymorph S57, seeded moments: free atoms (some lines and columns)
Crystal: 22 atoms, lattice volume = 655.363 Å³
Starting moments: Σ|m| = 25 μB on 5 of 22 sites
SCF iter   1: F=-68628.099115 eV  dr2=2.39e2  M=21.271 μB ∫|m|=21.894 μB
SCF iter   2: F=-68822.358771 eV  dr2=1.66e1  M=25.000 μB ∫|m|=25.045 μB
SCF iter   7: F=-68831.811302 eV  dr2=3.23e-2  M=25.000 μB ∫|m|=25.130 μB
SCF iter  13: F=-68831.820073 eV  dr2=2.63e-6  M=25.000 μB ∫|m|=25.129 μB
SCF converged after 13 iterations
Magnetization: 25.0000 μB (128.0000 up, 103.0000 down)
Absolute magnetization: 25.1306 μB (∫|ρ↑−ρ↓|, with the PAW one-centre terms)
E sigma→0 (E₀):  -68831.820073 eV

Our DFT code, spin-polarised r²SCAN+U with U in eV of Mn 2.93, polymorph S57, seeded moments: nominal charges (some lines and columns)
Crystal: 22 atoms, lattice volume = 655.363 Å³
Starting moments: Σ|m| = 23.75 μB on 5 of 22 sites
SCF iter   1: dr2=3.46e2  M=19.834 μB ∫|m|=20.564 μB
SCF iter   2: dr2=1.93e1  M=25.000 μB ∫|m|=25.026 μB
SCF iter   8: dr2=8.19e-3  M=25.000 μB ∫|m|=25.143 μB
SCF iter  15: F=-68831.820073 eV  dr2=6.64e-6  M=25.000 μB ∫|m|=25.129 μB
SCF converged after 15 iterations
Magnetization: 25.0000 μB (128.0000 up, 103.0000 down)
Absolute magnetization: 25.1308 μB (∫|ρ↑−ρ↓|, with the PAW one-centre terms)
E sigma→0 (E₀):  -68831.820073 eV

Our DFT code, spin-polarised r²SCAN+U with U in eV of Mn 2.93, polymorph S57, seeded moments: last state (some lines and columns)
Crystal: 22 atoms, lattice volume = 655.363 Å³
Starting moments: Σ|m| = 23.8 μB on 5 of 22 sites
SCF iter   1: dr2=3.66e2  M=19.567 μB ∫|m|=20.373 μB
SCF iter   2: dr2=2.02e1  M=25.000 μB ∫|m|=25.026 μB
SCF iter   7: dr2=3.80e-2  M=25.000 μB ∫|m|=25.134 μB
SCF iter  13: F=-68831.820070 eV  dr2=1.91e-5  M=25.000 μB ∫|m|=25.129 μB
SCF converged after 13 iterations
Magnetization: 25.0000 μB (128.0000 up, 103.0000 down)
Absolute magnetization: 25.1304 μB (∫|ρ↑−ρ↓|, with the PAW one-centre terms)
E sigma→0 (E₀):  -68831.820070 eV

Our DFT code, spin-polarised r²SCAN+U with U in eV of Mn 2.82, polymorph F2 (state F2-1), seeded moments: free atoms (some lines and columns)
Crystal: 22 atoms, lattice volume = 657.350 Å³
Starting moments: Σ|m| = 25 μB on 5 of 22 sites
SCF iter   1: F=-68400.068267 eV  dr2=4.86e2  M=17.697 μB ∫|m|=19.282 μB
SCF iter   2: F=-68819.014478 eV  dr2=2.18e1  M=25.000 μB ∫|m|=25.066 μB
SCF iter   7: F=-68832.025918 eV  dr2=5.38e-2  M=25.000 μB ∫|m|=25.107 μB
SCF iter  13: F=-68832.036530 eV  dr2=8.03e-6  M=25.000 μB ∫|m|=25.108 μB
SCF converged after 13 iterations
Magnetization: 25.0000 μB (128.0000 up, 103.0000 down)
Absolute magnetization: 25.1083 μB (∫|ρ↑−ρ↓|, with the PAW one-centre terms)
E sigma→0 (E₀):  -68832.036530 eV

Our DFT code, spin-polarised r²SCAN+U with U in eV of Mn 2.82, polymorph F2 (state F2-1), seeded moments: nominal charges (some lines and columns)
Crystal: 22 atoms, lattice volume = 657.350 Å³
Starting moments: Σ|m| = 23.75 μB on 5 of 22 sites
SCF iter   1: dr2=6.37e2  M=15.872 μB ∫|m|=17.863 μB
SCF iter   2: dr2=3.13e1  M=25.000 μB ∫|m|=25.044 μB
SCF iter   9: dr2=2.37e-3  M=25.000 μB ∫|m|=25.119 μB
SCF iter  16: F=-68832.036532 eV  dr2=4.06e-6  M=25.000 μB ∫|m|=25.108 μB
SCF converged after 16 iterations
Magnetization: 25.0000 μB (128.0000 up, 103.0000 down)
Absolute magnetization: 25.1083 μB (∫|ρ↑−ρ↓|, with the PAW one-centre terms)
E sigma→0 (E₀):  -68832.036532 eV

Our DFT code, spin-polarised r²SCAN+U with U in eV of Mn 2.82, polymorph F2 (state F2-1), seeded moments: last state (some lines and columns)
Crystal: 22 atoms, lattice volume = 657.350 Å³
Starting moments: Σ|m| = 23.86 μB on 5 of 22 sites
SCF iter   1: dr2=6.52e2  M=15.686 μB ∫|m|=17.752 μB
SCF iter   2: dr2=3.26e1  M=25.000 μB ∫|m|=25.044 μB
SCF iter   8: dr2=9.72e-3  M=25.000 μB ∫|m|=25.113 μB
SCF iter  14: F=-68832.036529 eV  dr2=1.50e-5  M=25.000 μB ∫|m|=25.107 μB
SCF converged after 14 iterations
Magnetization: 25.0000 μB (128.0000 up, 103.0000 down)
Absolute magnetization: 25.1081 μB (∫|ρ↑−ρ↓|, with the PAW one-centre terms)
E sigma→0 (E₀):  -68832.036529 eV

Our DFT code, spin-polarised r²SCAN+U with U in eV of Mn 2.77, polymorph F3 (state F3-13), seeded moments: free atoms (some lines and columns)
Crystal: 44 atoms, lattice volume = 1255.470 Å³
Starting moments: Σ|m| = 50 μB on 10 of 44 sites
SCF iter   1: F=-137482.617964 eV  dr2=2.29e2  M=44.573 μB ∫|m|=46.514 μB
SCF iter   2: F=-137651.357183 eV  dr2=2.49e1  M=50.000 μB ∫|m|=50.053 μB
SCF iter   7: F=-137663.890231 eV  dr2=3.57e-2  M=50.000 μB ∫|m|=50.162 μB
SCF iter  13: F=-137663.897085 eV  dr2=1.58e-5  M=50.000 μB ∫|m|=50.164 μB
SCF converged after 13 iterations
Magnetization: 50.0000 μB (256.0000 up, 206.0000 down)
Absolute magnetization: 50.1626 μB (∫|ρ↑−ρ↓|, with the PAW one-centre terms)
E sigma→0 (E₀):  -137663.897085 eV

Our DFT code, spin-polarised r²SCAN+U with U in eV of Mn 2.77, polymorph F3 (state F3-13), seeded moments: nominal charges (some lines and columns)
Crystal: 44 atoms, lattice volume = 1255.470 Å³
Starting moments: Σ|m| = 47.5 μB on 10 of 44 sites
SCF iter   1: dr2=4.51e2  M=39.910 μB ∫|m|=42.859 μB
SCF iter   2: dr2=2.77e1  M=50.000 μB ∫|m|=50.032 μB
SCF iter   9: dr2=4.89e-3  M=50.000 μB ∫|m|=50.180 μB
SCF iter  16: F=-137663.897087 eV  dr2=1.04e-5  M=50.000 μB ∫|m|=50.164 μB
SCF converged after 16 iterations
Magnetization: 50.0000 μB (256.0000 up, 206.0000 down)
Absolute magnetization: 50.1627 μB (∫|ρ↑−ρ↓|, with the PAW one-centre terms)
E sigma→0 (E₀):  -137663.897087 eV

Our DFT code, spin-polarised r²SCAN+U with U in eV of Mn 2.77, polymorph F3 (state F3-13), seeded moments: last state (some lines and columns)
Crystal: 44 atoms, lattice volume = 1255.470 Å³
Starting moments: Σ|m| = 47.72 μB on 10 of 44 sites
SCF iter   1: dr2=4.44e2  M=40.052 μB ∫|m|=42.913 μB
SCF iter   2: dr2=2.66e1  M=50.000 μB ∫|m|=50.033 μB
SCF iter   8: dr2=1.35e-2  M=50.000 μB ∫|m|=50.170 μB
SCF iter  15: F=-137663.897088 eV  dr2=5.97e-6  M=50.000 μB ∫|m|=50.165 μB
SCF converged after 15 iterations
Magnetization: 50.0000 μB (256.0000 up, 206.0000 down)
Absolute magnetization: 50.1628 μB (∫|ρ↑−ρ↓|, with the PAW one-centre terms)
E sigma→0 (E₀):  -137663.897088 eV

Our DFT code, spin-polarised r²SCAN+U with U in eV of Mn 2.77, polymorph S10, seeded moments: free atoms (some lines and columns)
Crystal: 22 atoms, lattice volume = 657.016 Å³
Starting moments: Σ|m| = 25 μB on 5 of 22 sites
SCF iter   1: F=-68682.246920 eV  dr2=1.79e2  M=20.418 μB ∫|m|=22.838 μB
SCF iter   2: F=-68826.220992 eV  dr2=1.18e1  M=25.000 μB ∫|m|=25.030 μB
SCF iter   7: F=-68832.045515 eV  dr2=2.13e-2  M=25.000 μB ∫|m|=25.103 μB
SCF iter  13: F=-68832.050458 eV  dr2=6.03e-6  M=25.000 μB ∫|m|=25.103 μB
SCF converged after 13 iterations
Magnetization: 25.0000 μB (128.0000 up, 103.0000 down)
Absolute magnetization: 25.1019 μB (∫|ρ↑−ρ↓|, with the PAW one-centre terms)
E sigma→0 (E₀):  -68832.050458 eV

Our DFT code, spin-polarised r²SCAN+U with U in eV of Mn 2.77, polymorph S10, seeded moments: nominal charges (some lines and columns)
Crystal: 22 atoms, lattice volume = 657.016 Å³
Starting moments: Σ|m| = 23.75 μB on 5 of 22 sites
SCF iter   1: dr2=3.90e2  M=18.082 μB ∫|m|=20.157 μB
SCF iter   2: dr2=9.47e2  M=8.454 μB ∫|m|=10.663 μB
SCF iter   9: dr2=6.29e-2  M=25.000 μB ∫|m|=25.135 μB
SCF iter  16: F=-68832.050456 eV  dr2=1.61e-5  M=25.000 μB ∫|m|=25.103 μB
SCF converged after 16 iterations
Magnetization: 25.0000 μB (128.0000 up, 103.0000 down)
Absolute magnetization: 25.1018 μB (∫|ρ↑−ρ↓|, with the PAW one-centre terms)
E sigma→0 (E₀):  -68832.050456 eV

Our DFT code, spin-polarised r²SCAN+U with U in eV of Mn 2.77, polymorph S10, seeded moments: last state (some lines and columns)
Crystal: 22 atoms, lattice volume = 657.016 Å³
Starting moments: Σ|m| = 23.88 μB on 5 of 22 sites
SCF iter   1: dr2=4.02e2  M=18.007 μB ∫|m|=19.987 μB
SCF iter   2: dr2=1.70e1  M=25.000 μB ∫|m|=25.015 μB
SCF iter   8: dr2=7.86e-3  M=25.000 μB ∫|m|=25.108 μB
SCF iter  14: F=-68832.050457 eV  dr2=1.16e-5  M=25.000 μB ∫|m|=25.103 μB
SCF converged after 14 iterations
Magnetization: 25.0000 μB (128.0000 up, 103.0000 down)
Absolute magnetization: 25.1019 μB (∫|ρ↑−ρ↓|, with the PAW one-centre terms)
E sigma→0 (E₀):  -68832.050457 eV

Our DFT code, spin-polarised r²SCAN+U with U in eV of Mn 2.8, polymorph S12, seeded moments: free atoms (some lines and columns)
Crystal: 22 atoms, lattice volume = 618.520 Å³
Starting moments: Σ|m| = 25.25 μB on 7 of 22 sites
SCF iter   1: F=-68663.834712 eV  dr2=1.99e2  M=20.086 μB ∫|m|=21.387 μB
SCF iter   2: F=-68823.722798 eV  dr2=1.43e1  M=25.000 μB ∫|m|=25.023 μB
SCF iter   8: F=-68831.713668 eV  dr2=1.14e-2  M=25.000 μB ∫|m|=25.057 μB
SCF iter  14: F=-68831.718331 eV  dr2=1.57e-6  M=25.000 μB ∫|m|=25.058 μB
SCF converged after 14 iterations
Magnetization: 25.0000 μB (128.0000 up, 103.0000 down)
Absolute magnetization: 25.0487 μB (∫|ρ↑−ρ↓|, with the PAW one-centre terms)
E sigma→0 (E₀):  -68831.718331 eV

Our DFT code, spin-polarised r²SCAN+U with U in eV of Mn 2.8, polymorph S12, seeded moments: nominal charges (some lines and columns)
Crystal: 22 atoms, lattice volume = 618.520 Å³
Starting moments: Σ|m| = 24 μB on 7 of 22 sites
SCF iter   1: dr2=2.60e2  M=19.127 μB ∫|m|=20.269 μB
SCF iter   2: dr2=4.87e2  M=15.667 μB ∫|m|=16.381 μB
SCF iter   9: dr2=1.67e-2  M=25.000 μB ∫|m|=25.057 μB
SCF iter  16: F=-68831.718330 eV  dr2=5.38e-6  M=25.000 μB ∫|m|=25.058 μB
SCF converged after 16 iterations
Magnetization: 25.0000 μB (128.0000 up, 103.0000 down)
Absolute magnetization: 25.0487 μB (∫|ρ↑−ρ↓|, with the PAW one-centre terms)
E sigma→0 (E₀):  -68831.718330 eV

Our DFT code, spin-polarised r²SCAN+U with U in eV of Mn 2.8, polymorph S12, seeded moments: last state (some lines and columns)
Crystal: 22 atoms, lattice volume = 618.520 Å³
Starting moments: Σ|m| = 23.82 μB on 5 of 22 sites
SCF iter   1: dr2=2.72e2  M=18.976 μB ∫|m|=20.149 μB
SCF iter   2: dr2=1.73e1  M=25.000 μB ∫|m|=25.024 μB
SCF iter   8: dr2=8.42e-3  M=25.000 μB ∫|m|=25.059 μB
SCF iter  14: F=-68831.718330 eV  dr2=7.19e-6  M=25.000 μB ∫|m|=25.058 μB
SCF converged after 14 iterations
Magnetization: 25.0000 μB (128.0000 up, 103.0000 down)
Absolute magnetization: 25.0487 μB (∫|ρ↑−ρ↓|, with the PAW one-centre terms)
E sigma→0 (E₀):  -68831.718330 eV

Our DFT code, spin-polarised r²SCAN+U with U in eV of Mn 2.85, polymorph S135, seeded moments: free atoms (some lines and columns)
Crystal: 22 atoms, lattice volume = 678.546 Å³
Starting moments: Σ|m| = 25 μB on 5 of 22 sites
SCF iter   1: F=-68729.752831 eV  dr2=1.28e2  M=21.959 μB ∫|m|=23.146 μB
SCF iter   2: F=-68825.492653 eV  dr2=1.26e1  M=25.000 μB ∫|m|=25.042 μB
SCF iter   7: F=-68831.822014 eV  dr2=2.16e-2  M=25.000 μB ∫|m|=25.129 μB
SCF iter  13: F=-68831.825900 eV  dr2=5.95e-6  M=25.000 μB ∫|m|=25.128 μB
SCF converged after 13 iterations
Magnetization: 25.0000 μB (128.0000 up, 103.0000 down)
Absolute magnetization: 25.1279 μB (∫|ρ↑−ρ↓|, with the PAW one-centre terms)
E sigma→0 (E₀):  -68831.825900 eV

Our DFT code, spin-polarised r²SCAN+U with U in eV of Mn 2.85, polymorph S135, seeded moments: nominal charges (some lines and columns)
Crystal: 22 atoms, lattice volume = 678.546 Å³
Starting moments: Σ|m| = 23.75 μB on 5 of 22 sites
SCF iter   1: dr2=2.88e2  M=18.243 μB ∫|m|=20.669 μB
SCF iter   2: dr2=1.35e1  M=25.000 μB ∫|m|=25.028 μB
SCF iter   8: dr2=7.71e-3  M=25.000 μB ∫|m|=25.143 μB
SCF iter  15: F=-68831.825899 eV  dr2=1.26e-5  M=25.000 μB ∫|m|=25.128 μB
SCF converged after 15 iterations
Magnetization: 25.0000 μB (128.0000 up, 103.0000 down)
Absolute magnetization: 25.1282 μB (∫|ρ↑−ρ↓|, with the PAW one-centre terms)
E sigma→0 (E₀):  -68831.825899 eV

Our DFT code, spin-polarised r²SCAN+U with U in eV of Mn 2.85, polymorph S135, seeded moments: last state (some lines and columns)
Crystal: 22 atoms, lattice volume = 678.546 Å³
Starting moments: Σ|m| = 23.82 μB on 5 of 22 sites
SCF iter   1: dr2=3.02e2  M=18.054 μB ∫|m|=20.503 μB
SCF iter   2: dr2=1.38e1  M=25.000 μB ∫|m|=25.028 μB
SCF iter   8: dr2=7.76e-3  M=25.000 μB ∫|m|=25.133 μB
SCF iter  14: F=-68831.825899 eV  dr2=1.09e-5  M=25.000 μB ∫|m|=25.128 μB
SCF converged after 14 iterations
Magnetization: 25.0000 μB (128.0000 up, 103.0000 down)
Absolute magnetization: 25.1279 μB (∫|ρ↑−ρ↓|, with the PAW one-centre terms)
E sigma→0 (E₀):  -68831.825899 eV

Our DFT code, spin-polarised r²SCAN+U with U in eV of Mn 2.78, polymorph S14, seeded moments: free atoms (some lines and columns)
Crystal: 22 atoms, lattice volume = 643.857 Å³
Starting moments: Σ|m| = 25 μB on 5 of 22 sites
SCF iter   1: F=-68741.641676 eV  dr2=1.14e2  M=22.299 μB ∫|m|=23.477 μB
SCF iter   2: F=-68827.437278 eV  dr2=8.93e0  M=25.000 μB ∫|m|=25.028 μB
SCF iter   7: F=-68831.907968 eV  dr2=2.39e-2  M=25.000 μB ∫|m|=25.095 μB
SCF iter  13: F=-68831.912701 eV  dr2=5.26e-6  M=25.000 μB ∫|m|=25.094 μB
SCF converged after 13 iterations
Magnetization: 25.0000 μB (128.0000 up, 103.0000 down)
Absolute magnetization: 25.0937 μB (∫|ρ↑−ρ↓|, with the PAW one-centre terms)
E sigma→0 (E₀):  -68831.912701 eV

Our DFT code, spin-polarised r²SCAN+U with U in eV of Mn 2.78, polymorph S14, seeded moments: nominal charges (some lines and columns)
Crystal: 22 atoms, lattice volume = 643.857 Å³
Starting moments: Σ|m| = 23.75 μB on 5 of 22 sites
SCF iter   1: dr2=2.11e2  M=20.446 μB ∫|m|=22.037 μB
SCF iter   2: dr2=1.33e1  M=25.000 μB ∫|m|=25.014 μB
SCF iter   8: dr2=7.53e-3  M=25.000 μB ∫|m|=25.104 μB
SCF iter  15: F=-68831.912699 eV  dr2=1.41e-5  M=25.000 μB ∫|m|=25.094 μB
SCF converged after 15 iterations
Magnetization: 25.0000 μB (128.0000 up, 103.0000 down)
Absolute magnetization: 25.0938 μB (∫|ρ↑−ρ↓|, with the PAW one-centre terms)
E sigma→0 (E₀):  -68831.912699 eV

Our DFT code, spin-polarised r²SCAN+U with U in eV of Mn 2.78, polymorph S14, seeded moments: last state (some lines and columns)
Crystal: 22 atoms, lattice volume = 643.857 Å³
Starting moments: Σ|m| = 23.87 μB on 5 of 22 sites
SCF iter   1: dr2=2.19e2  M=20.338 μB ∫|m|=21.956 μB
SCF iter   2: dr2=1.35e1  M=25.000 μB ∫|m|=25.014 μB
SCF iter   8: dr2=7.56e-3  M=25.000 μB ∫|m|=25.098 μB
SCF iter  14: F=-68831.912699 eV  dr2=1.42e-5  M=25.000 μB ∫|m|=25.094 μB
SCF converged after 14 iterations
Magnetization: 25.0000 μB (128.0000 up, 103.0000 down)
Absolute magnetization: 25.0936 μB (∫|ρ↑−ρ↓|, with the PAW one-centre terms)
E sigma→0 (E₀):  -68831.912699 eV

Our DFT code, spin-polarised r²SCAN+U with U in eV of Mn 2.87, polymorph S16, seeded moments: free atoms (some lines and columns)
Crystal: 22 atoms, lattice volume = 637.851 Å³
Starting moments: Σ|m| = 25 μB on 5 of 22 sites
SCF iter   1: F=-65023.327789 eV  dr2=3.99e3  M=10.556 μB ∫|m|=12.748 μB
SCF iter   2: F=-68768.152610 eV  dr2=8.97e1  M=24.650 μB ∫|m|=24.838 μB
SCF iter   9: F=-68831.696392 eV  dr2=4.10e-1  M=25.000 μB ∫|m|=25.102 μB
SCF iter  17: F=-68831.890940 eV  dr2=7.72e-6  M=25.000 μB ∫|m|=25.087 μB
SCF converged after 17 iterations
Magnetization: 25.0000 μB (128.0000 up, 103.0000 down)
Absolute magnetization: 25.0890 μB (∫|ρ↑−ρ↓|, with the PAW one-centre terms)
E sigma→0 (E₀):  -68831.890940 eV

Our DFT code, spin-polarised r²SCAN+U with U in eV of Mn 2.87, polymorph S16, seeded moments: nominal charges (some lines and columns)
Crystal: 22 atoms, lattice volume = 637.851 Å³
Starting moments: Σ|m| = 23.75 μB on 5 of 22 sites
SCF iter   1: dr2=4.01e3  M=10.528 μB ∫|m|=12.602 μB
SCF iter   2: dr2=1.11e2  M=24.042 μB ∫|m|=24.205 μB
SCF iter   8: dr2=2.97e-2  M=25.000 μB ∫|m|=25.099 μB
SCF iter  15: F=-68831.890941 eV  dr2=7.59e-6  M=25.000 μB ∫|m|=25.088 μB
SCF converged after 15 iterations
Magnetization: 25.0000 μB (128.0000 up, 103.0000 down)
Absolute magnetization: 25.0891 μB (∫|ρ↑−ρ↓|, with the PAW one-centre terms)
E sigma→0 (E₀):  -68831.890941 eV

Our DFT code, spin-polarised r²SCAN+U with U in eV of Mn 2.87, polymorph S16, seeded moments: last state (some lines and columns)
Crystal: 22 atoms, lattice volume = 637.851 Å³
Starting moments: Σ|m| = 23.84 μB on 5 of 22 sites
SCF iter   1: dr2=4.01e3  M=10.521 μB ∫|m|=12.584 μB
SCF iter   2: dr2=1.09e2  M=24.094 μB ∫|m|=24.239 μB
SCF iter  11: F=-68831.584158 eV  dr2=5.11e-1  M=25.000 μB ∫|m|=25.103 μB
SCF iter  21: F=-68831.890942 eV  dr2=1.89e-6  M=25.000 μB ∫|m|=25.088 μB
SCF converged after 21 iterations
Magnetization: 25.0000 μB (128.0000 up, 103.0000 down)
Absolute magnetization: 25.0891 μB (∫|ρ↑−ρ↓|, with the PAW one-centre terms)
E sigma→0 (E₀):  -68831.890942 eV

Our DFT code, spin-polarised r²SCAN+U with U in eV of Mn 2.93, polymorph S21, seeded moments: free atoms (some lines and columns)
Crystal: 22 atoms, lattice volume = 659.035 Å³
Starting moments: Σ|m| = 25 μB on 5 of 22 sites
SCF iter   1: F=-68659.649830 eV  dr2=2.06e2  M=20.781 μB ∫|m|=22.191 μB
SCF iter   2: F=-68822.881103 eV  dr2=1.60e1  M=25.000 μB ∫|m|=25.047 μB
SCF iter   7: F=-68831.895321 eV  dr2=2.62e-2  M=25.000 μB ∫|m|=25.127 μB
SCF iter  13: F=-68831.902902 eV  dr2=2.87e-6  M=25.000 μB ∫|m|=25.126 μB
SCF converged after 13 iterations
Magnetization: 25.0000 μB (128.0000 up, 103.0000 down)
Absolute magnetization: 25.1269 μB (∫|ρ↑−ρ↓|, with the PAW one-centre terms)
E sigma→0 (E₀):  -68831.902902 eV

Our DFT code, spin-polarised r²SCAN+U with U in eV of Mn 2.93, polymorph S21, seeded moments: nominal charges (some lines and columns)
Crystal: 22 atoms, lattice volume = 659.035 Å³
Starting moments: Σ|m| = 23.75 μB on 5 of 22 sites
SCF iter   1: dr2=3.26e2  M=19.174 μB ∫|m|=20.234 μB
SCF iter   2: dr2=1.92e1  M=25.000 μB ∫|m|=25.030 μB
SCF iter   8: dr2=8.16e-3  M=25.000 μB ∫|m|=25.139 μB
SCF iter  15: F=-68831.902902 eV  dr2=6.85e-6  M=25.000 μB ∫|m|=25.126 μB
SCF converged after 15 iterations
Magnetization: 25.0000 μB (128.0000 up, 103.0000 down)
Absolute magnetization: 25.1272 μB (∫|ρ↑−ρ↓|, with the PAW one-centre terms)
E sigma→0 (E₀):  -68831.902902 eV

Our DFT code, spin-polarised r²SCAN+U with U in eV of Mn 2.93, polymorph S21, seeded moments: last state (some lines and columns)
Crystal: 22 atoms, lattice volume = 659.035 Å³
Starting moments: Σ|m| = 23.81 μB on 5 of 22 sites
SCF iter   1: dr2=3.37e2  M=19.125 μB ∫|m|=20.130 μB
SCF iter   2: dr2=2.00e1  M=25.000 μB ∫|m|=25.029 μB
SCF iter   7: dr2=3.57e-2  M=25.000 μB ∫|m|=25.131 μB
SCF iter  13: F=-68831.902899 eV  dr2=1.95e-5  M=25.000 μB ∫|m|=25.126 μB
SCF converged after 13 iterations
Magnetization: 25.0000 μB (128.0000 up, 103.0000 down)
Absolute magnetization: 25.1268 μB (∫|ρ↑−ρ↓|, with the PAW one-centre terms)
E sigma→0 (E₀):  -68831.902899 eV

Our DFT code, spin-polarised r²SCAN+U with U in eV of Mn 2.78, polymorph S8, seeded moments: free atoms (some lines and columns)
Crystal: 22 atoms, lattice volume = 654.136 Å³
Starting moments: Σ|m| = 25 μB on 5 of 22 sites
SCF iter   1: F=-68649.518590 eV  dr2=2.14e2  M=20.849 μB ∫|m|=22.004 μB
SCF iter   2: F=-68825.662875 eV  dr2=1.26e1  M=25.000 μB ∫|m|=25.032 μB
SCF iter   7: F=-68832.011394 eV  dr2=2.45e-2  M=25.000 μB ∫|m|=25.105 μB
SCF iter  13: F=-68832.017329 eV  dr2=6.52e-6  M=25.000 μB ∫|m|=25.105 μB
SCF converged after 13 iterations
Magnetization: 25.0000 μB (128.0000 up, 103.0000 down)
Absolute magnetization: 25.1039 μB (∫|ρ↑−ρ↓|, with the PAW one-centre terms)
E sigma→0 (E₀):  -68832.017329 eV

Our DFT code, spin-polarised r²SCAN+U with U in eV of Mn 2.78, polymorph S8, seeded moments: nominal charges (some lines and columns)
Crystal: 22 atoms, lattice volume = 654.136 Å³
Starting moments: Σ|m| = 23.75 μB on 5 of 22 sites
SCF iter   1: dr2=4.21e2  M=17.673 μB ∫|m|=19.807 μB
SCF iter   2: dr2=1.88e1  M=25.000 μB ∫|m|=25.016 μB
SCF iter   8: dr2=7.86e-3  M=25.000 μB ∫|m|=25.116 μB
SCF iter  15: F=-68832.017328 eV  dr2=1.34e-5  M=25.000 μB ∫|m|=25.105 μB
SCF converged after 15 iterations
Magnetization: 25.0000 μB (128.0000 up, 103.0000 down)
Absolute magnetization: 25.1041 μB (∫|ρ↑−ρ↓|, with the PAW one-centre terms)
E sigma→0 (E₀):  -68832.017328 eV

Our DFT code, spin-polarised r²SCAN+U with U in eV of Mn 2.78, polymorph S8, seeded moments: last state (some lines and columns)
Crystal: 22 atoms, lattice volume = 654.136 Å³
Starting moments: Σ|m| = 23.88 μB on 5 of 22 sites
SCF iter   1: dr2=4.33e2  M=17.459 μB ∫|m|=19.632 μB
SCF iter   2: dr2=1.89e1  M=25.000 μB ∫|m|=25.015 μB
SCF iter   8: dr2=7.99e-3  M=25.000 μB ∫|m|=25.109 μB
SCF iter  14: F=-68832.017328 eV  dr2=1.25e-5  M=25.000 μB ∫|m|=25.105 μB
SCF converged after 14 iterations
Magnetization: 25.0000 μB (128.0000 up, 103.0000 down)
Absolute magnetization: 25.1038 μB (∫|ρ↑−ρ↓|, with the PAW one-centre terms)
E sigma→0 (E₀):  -68832.017328 eV

Our DFT code, spin-polarised r²SCAN+U with U in eV of Mn 2.92, polymorph S80, seeded moments: free atoms (some lines and columns)
Crystal: 22 atoms, lattice volume = 661.919 Å³
Starting moments: Σ|m| = 25 μB on 5 of 22 sites
SCF iter   1: F=-68716.193599 eV  dr2=1.42e2  M=22.172 μB ∫|m|=23.118 μB
SCF iter   2: F=-68825.254587 eV  dr2=1.25e1  M=25.000 μB ∫|m|=25.043 μB
SCF iter   7: F=-68831.786217 eV  dr2=1.84e-2  M=25.000 μB ∫|m|=25.134 μB
SCF iter  12: F=-68831.790821 eV  dr2=1.10e-5  M=25.000 μB ∫|m|=25.133 μB
SCF converged after 12 iterations
Magnetization: 25.0000 μB (128.0000 up, 103.0000 down)
Absolute magnetization: 25.1344 μB (∫|ρ↑−ρ↓|, with the PAW one-centre terms)
E sigma→0 (E₀):  -68831.790821 eV

Our DFT code, spin-polarised r²SCAN+U with U in eV of Mn 2.92, polymorph S80, seeded moments: nominal charges (some lines and columns)
Crystal: 22 atoms, lattice volume = 661.919 Å³
Starting moments: Σ|m| = 23.75 μB on 5 of 22 sites
SCF iter   1: dr2=2.77e2  M=20.643 μB ∫|m|=21.152 μB
SCF iter   2: dr2=1.16e1  M=25.000 μB ∫|m|=25.026 μB
SCF iter   8: dr2=6.49e-3  M=25.000 μB ∫|m|=25.149 μB
SCF iter  15: F=-68831.790823 eV  dr2=5.72e-6  M=25.000 μB ∫|m|=25.134 μB
SCF converged after 15 iterations
Magnetization: 25.0000 μB (128.0000 up, 103.0000 down)
Absolute magnetization: 25.1348 μB (∫|ρ↑−ρ↓|, with the PAW one-centre terms)
E sigma→0 (E₀):  -68831.790823 eV

Our DFT code, spin-polarised r²SCAN+U with U in eV of Mn 2.92, polymorph S80, seeded moments: last state (some lines and columns)
Crystal: 22 atoms, lattice volume = 661.919 Å³
Starting moments: Σ|m| = 23.79 μB on 5 of 22 sites
SCF iter   1: dr2=2.82e2  M=20.669 μB ∫|m|=21.152 μB
SCF iter   2: dr2=1.20e1  M=25.000 μB ∫|m|=25.026 μB
SCF iter   7: dr2=3.45e-2  M=25.000 μB ∫|m|=25.140 μB
SCF iter  13: F=-68831.790820 eV  dr2=1.86e-5  M=25.000 μB ∫|m|=25.133 μB
SCF converged after 13 iterations
Magnetization: 25.0000 μB (128.0000 up, 103.0000 down)
Absolute magnetization: 25.1344 μB (∫|ρ↑−ρ↓|, with the PAW one-centre terms)
E sigma→0 (E₀):  -68831.790820 eV

Our DFT code, spin-polarised r²SCAN+U with U in eV of Mn 2.77, polymorph S9, seeded moments: free atoms (some lines and columns)
Crystal: 44 atoms, lattice volume = 1310.720 Å³
Starting moments: Σ|m| = 50 μB on 10 of 44 sites
SCF iter   1: F=-137308.653325 eV  dr2=4.16e2  M=41.538 μB ∫|m|=44.669 μB
SCF iter   2: F=-137651.843624 eV  dr2=2.45e1  M=50.000 μB ∫|m|=50.062 μB
SCF iter   7: F=-137664.073058 eV  dr2=4.63e-2  M=50.000 μB ∫|m|=50.209 μB
SCF iter  13: F=-137664.084242 eV  dr2=1.27e-5  M=50.000 μB ∫|m|=50.208 μB
SCF converged after 13 iterations
Magnetization: 50.0000 μB (256.0000 up, 206.0000 down)
Absolute magnetization: 50.2065 μB (∫|ρ↑−ρ↓|, with the PAW one-centre terms)
E sigma→0 (E₀):  -137664.084242 eV

Our DFT code, spin-polarised r²SCAN+U with U in eV of Mn 2.77, polymorph S9, seeded moments: nominal charges (some lines and columns)
Crystal: 44 atoms, lattice volume = 1310.720 Å³
Starting moments: Σ|m| = 47.5 μB on 10 of 44 sites
SCF iter   1: dr2=8.13e2  M=34.749 μB ∫|m|=40.121 μB
SCF iter   2: dr2=3.46e1  M=50.000 μB ∫|m|=50.032 μB
SCF iter   9: dr2=4.91e-3  M=50.000 μB ∫|m|=50.230 μB
SCF iter  16: F=-137664.084245 eV  dr2=6.81e-6  M=50.000 μB ∫|m|=50.208 μB
SCF converged after 16 iterations
Magnetization: 50.0000 μB (256.0000 up, 206.0000 down)
Absolute magnetization: 50.2067 μB (∫|ρ↑−ρ↓|, with the PAW one-centre terms)
E sigma→0 (E₀):  -137664.084245 eV

Our DFT code, spin-polarised r²SCAN+U with U in eV of Mn 2.77, polymorph S9, seeded moments: last state (some lines and columns)
Crystal: 44 atoms, lattice volume = 1310.720 Å³
Starting moments: Σ|m| = 47.76 μB on 10 of 44 sites
SCF iter   1: dr2=8.37e2  M=34.499 μB ∫|m|=39.818 μB
SCF iter   2: dr2=3.54e1  M=50.000 μB ∫|m|=50.031 μB
SCF iter   8: dr2=1.61e-2  M=50.000 μB ∫|m|=50.218 μB
SCF iter  15: F=-137664.084245 eV  dr2=4.31e-6  M=50.000 μB ∫|m|=50.208 μB
SCF converged after 15 iterations
Magnetization: 50.0000 μB (256.0000 up, 206.0000 down)
Absolute magnetization: 50.2068 μB (∫|ρ↑−ρ↓|, with the PAW one-centre terms)
E sigma→0 (E₀):  -137664.084245 eV
